# Phonons of CsSrRhCl6 in DFT: Cs2SrRhCl7

Calculated with VASP (r²SCAN+rVV10) and phonopy.

## The displacements

| Run | Atom | Displacement (Å) | Energy above the undisplaced cell (meV) | Restoring force over displacement (eV/Å²) | Electronic steps |
| --- | --- | --- | --- | --- | --- |
| 1 | Cl 1 | −0.0192 0.0057 −0.0000 | 1.16 | 5.266 | 12 |
| 2 | Cl 1 | 0.0037 −0.0102 −0.0168 | 1.31 | 6.801 | 12 |
| 3 | Cl 1 | −0.0037 −0.0102 0.0168 | 0.60 | 2.830 | 12 |
| 4 | Cl 3 | −0.0192 0.0057 −0.0000 | 0.96 | 4.735 | 11 |
| 5 | Cl 3 | 0.0037 −0.0102 −0.0168 | 0.88 | 4.621 | 12 |
| 6 | Cl 3 | −0.0037 −0.0102 0.0168 | 1.42 | 7.370 | 12 |
| 7 | Cl 7 | −0.0192 0.0057 −0.0000 | 0.98 | 4.915 | 12 |
| 8 | Cl 7 | 0.0037 −0.0102 −0.0168 | 1.17 | 5.176 | 12 |
| 9 | Cl 7 | −0.0037 −0.0102 0.0168 | 1.20 | 6.340 | 12 |
| 10 | Cl 9 | −0.0192 0.0057 −0.0000 | 0.88 | 4.643 | 12 |
| 11 | Cl 9 | 0.0037 −0.0102 −0.0168 | 1.22 | 5.201 | 12 |
| 12 | Cl 9 | −0.0037 −0.0102 0.0168 | 0.93 | 5.503 | 12 |
| 13 | Cl 15 | −0.0192 0.0057 −0.0000 | 1.46 | 6.790 | 12 |
| 14 | Cl 15 | 0.0037 −0.0102 −0.0168 | 1.56 | 7.465 | 12 |
| 15 | Cl 15 | −0.0037 −0.0102 0.0168 | 0.61 | 3.042 | 12 |
| 16 | Cl 17 | −0.0192 0.0057 −0.0000 | 1.15 | 5.421 | 12 |
| 17 | Cl 17 | 0.0037 −0.0102 −0.0168 | 0.70 | 3.095 | 12 |
| 18 | Cl 17 | −0.0037 −0.0102 0.0168 | 1.36 | 6.990 | 12 |
| 19 | Cl 25 | −0.0192 0.0057 −0.0000 | 1.54 | 7.321 | 12 |
| 20 | Cl 25 | 0.0037 −0.0102 −0.0168 | 1.45 | 7.254 | 12 |
| 21 | Cl 25 | −0.0037 −0.0102 0.0168 | 0.55 | 3.126 | 12 |
| 22 | Cl 27 | −0.0192 0.0057 −0.0000 | 0.72 | 4.197 | 12 |
| 23 | Cl 27 | 0.0037 −0.0102 −0.0168 | 0.63 | 3.020 | 11 |
| 24 | Cl 27 | −0.0037 −0.0102 0.0168 | 1.51 | 7.430 | 12 |
| 25 | Cl 31 | −0.0192 0.0057 −0.0000 | 1.10 | 5.456 | 12 |
| 26 | Cl 31 | 0.0037 −0.0102 −0.0168 | 1.29 | 6.247 | 12 |
| 27 | Cl 31 | −0.0037 −0.0102 0.0168 | 0.95 | 5.257 | 12 |
| 28 | Cl 33 | −0.0192 0.0057 −0.0000 | 0.88 | 4.382 | 12 |
| 29 | Cl 33 | 0.0037 −0.0102 −0.0168 | 1.26 | 5.379 | 12 |
| 30 | Cl 33 | −0.0037 −0.0102 0.0168 | 0.77 | 5.266 | 12 |
| 31 | Cl 39 | −0.0192 0.0057 −0.0000 | 1.64 | 8.050 | 12 |
| 32 | Cl 39 | 0.0037 −0.0102 −0.0168 | 1.44 | 7.418 | 10 |
| 33 | Cl 39 | −0.0037 −0.0102 0.0168 | 0.88 | 4.662 | 12 |
| 34 | Cl 41 | −0.0192 0.0057 −0.0000 | 0.68 | 2.905 | 11 |
| 35 | Cl 41 | 0.0037 −0.0102 −0.0168 | 0.55 | 2.851 | 12 |
| 36 | Cl 41 | −0.0037 −0.0102 0.0168 | 1.33 | 6.496 | 12 |
| 37 | Sr 49 | −0.0192 0.0057 −0.0000 | 0.77 | 3.525 | 12 |
| 38 | Sr 49 | 0.0037 −0.0102 −0.0168 | 0.56 | 2.937 | 12 |
| 39 | Sr 49 | −0.0037 −0.0102 0.0168 | 0.77 | 4.165 | 12 |
| 40 | Sr 53 | −0.0192 0.0057 −0.0000 | 0.67 | 3.363 | 12 |
| 41 | Sr 53 | 0.0037 −0.0102 −0.0168 | 0.90 | 4.291 | 12 |
| 42 | Sr 53 | −0.0037 −0.0102 0.0168 | 0.58 | 2.874 | 11 |
| 43 | Rh 57 | −0.0192 0.0057 −0.0000 | 4.10 | 20.524 | 10 |
| 44 | Rh 57 | 0.0037 −0.0102 −0.0168 | 4.14 | 20.663 | 12 |
| 45 | Rh 57 | −0.0037 −0.0102 0.0168 | 4.23 | 20.966 | 10 |
| 46 | Rh 61 | −0.0192 0.0057 −0.0000 | 4.14 | 20.920 | 12 |
| 47 | Rh 61 | 0.0037 −0.0102 −0.0168 | 4.10 | 21.008 | 11 |
| 48 | Rh 61 | −0.0037 −0.0102 0.0168 | 4.16 | 20.547 | 12 |
| 49 | Cs 65 | −0.0192 0.0057 −0.0000 | 0.38 | 1.964 | 12 |
| 50 | Cs 65 | 0.0037 −0.0102 −0.0168 | 0.34 | 1.882 | 12 |
| 51 | Cs 65 | −0.0037 −0.0102 0.0168 | 0.57 | 2.626 | 10 |
| 52 | Cs 69 | −0.0192 0.0057 −0.0000 | 0.42 | 2.129 | 10 |
| 53 | Cs 69 | 0.0037 −0.0102 −0.0168 | 0.48 | 2.625 | 12 |
| 54 | Cs 69 | −0.0037 −0.0102 0.0168 | 0.39 | 1.878 | 12 |
| 55 | Cl 1 | 0.0192 −0.0057 0.0000 | 1.00 | 5.519 | 12 |
| 56 | Cl 1 | −0.0037 0.0102 0.0168 | 1.35 | 6.513 | 12 |
| 57 | Cl 1 | 0.0037 0.0102 −0.0168 | 0.53 | 2.842 | 12 |
| 58 | Cl 3 | 0.0192 −0.0057 0.0000 | 0.91 | 4.626 | 12 |
| 59 | Cl 3 | −0.0037 0.0102 0.0168 | 0.93 | 4.470 | 12 |
| 60 | Cl 3 | 0.0037 0.0102 −0.0168 | 1.46 | 7.016 | 12 |
| 61 | Cl 7 | 0.0192 −0.0057 0.0000 | 0.97 | 4.873 | 12 |
| 62 | Cl 7 | −0.0037 0.0102 0.0168 | 0.91 | 5.255 | 12 |
| 63 | Cl 7 | 0.0037 0.0102 −0.0168 | 1.31 | 6.231 | 12 |
| 64 | Cl 9 | 0.0192 −0.0057 0.0000 | 1.03 | 4.845 | 12 |
| 65 | Cl 9 | −0.0037 0.0102 0.0168 | 0.87 | 5.241 | 12 |
| 66 | Cl 9 | 0.0037 0.0102 −0.0168 | 1.25 | 5.367 | 12 |
| 67 | Cl 15 | 0.0192 −0.0057 0.0000 | 1.34 | 7.139 | 12 |
| 68 | Cl 15 | −0.0037 0.0102 0.0168 | 1.35 | 7.072 | 12 |
| 69 | Cl 15 | 0.0037 0.0102 −0.0168 | 0.59 | 2.960 | 12 |
| 70 | Cl 17 | 0.0192 −0.0057 0.0000 | 1.06 | 5.645 | 12 |
| 71 | Cl 17 | −0.0037 0.0102 0.0168 | 0.54 | 3.105 | 12 |
| 72 | Cl 17 | 0.0037 0.0102 −0.0168 | 1.50 | 7.294 | 12 |
| 73 | Cl 25 | 0.0192 −0.0057 0.0000 | 1.48 | 7.806 | 12 |
| 74 | Cl 25 | −0.0037 0.0102 0.0168 | 1.39 | 6.971 | 12 |
| 75 | Cl 25 | 0.0037 0.0102 −0.0168 | 0.70 | 3.111 | 12 |
| 76 | Cl 27 | 0.0192 −0.0057 0.0000 | 0.93 | 4.080 | 12 |
| 77 | Cl 27 | −0.0037 0.0102 0.0168 | 0.56 | 2.976 | 12 |
| 78 | Cl 27 | 0.0037 0.0102 −0.0168 | 1.40 | 7.094 | 12 |
| 79 | Cl 31 | 0.0192 −0.0057 0.0000 | 1.07 | 5.407 | 12 |
| 80 | Cl 31 | −0.0037 0.0102 0.0168 | 1.22 | 6.341 | 12 |
| 81 | Cl 31 | 0.0037 0.0102 −0.0168 | 1.14 | 5.172 | 12 |
| 82 | Cl 33 | 0.0192 −0.0057 0.0000 | 0.92 | 4.572 | 12 |
| 83 | Cl 33 | −0.0037 0.0102 0.0168 | 0.93 | 5.500 | 12 |
| 84 | Cl 33 | 0.0037 0.0102 −0.0168 | 1.32 | 5.176 | 12 |
| 85 | Cl 39 | 0.0192 −0.0057 0.0000 | 1.69 | 8.555 | 10 |
| 86 | Cl 39 | −0.0037 0.0102 0.0168 | 1.44 | 7.006 | 12 |
| 87 | Cl 39 | 0.0037 0.0102 −0.0168 | 0.94 | 4.461 | 12 |
| 88 | Cl 41 | 0.0192 −0.0057 0.0000 | 0.50 | 2.984 | 12 |
| 89 | Cl 41 | −0.0037 0.0102 0.0168 | 0.57 | 2.804 | 11 |
| 90 | Cl 41 | 0.0037 0.0102 −0.0168 | 1.34 | 6.829 | 12 |
| 91 | Sr 49 | 0.0192 −0.0057 0.0000 | 0.64 | 3.512 | 12 |
| 92 | Sr 49 | −0.0037 0.0102 0.0168 | 0.60 | 2.878 | 12 |
| 93 | Sr 49 | 0.0037 0.0102 −0.0168 | 0.92 | 4.286 | 12 |
| 94 | Sr 53 | 0.0192 −0.0057 0.0000 | 0.66 | 3.316 | 12 |
| 95 | Sr 53 | −0.0037 0.0102 0.0168 | 0.79 | 4.161 | 12 |
| 96 | Sr 53 | 0.0037 0.0102 −0.0168 | 0.58 | 2.932 | 12 |
| 97 | Rh 57 | 0.0192 −0.0057 0.0000 | 4.11 | 20.538 | 12 |
| 98 | Rh 57 | −0.0037 0.0102 0.0168 | 4.11 | 20.581 | 10 |
| 99 | Rh 57 | 0.0037 0.0102 −0.0168 | 4.17 | 21.069 | 12 |
| 100 | Rh 61 | 0.0192 −0.0057 0.0000 | 4.21 | 20.888 | 12 |
| 101 | Rh 61 | −0.0037 0.0102 0.0168 | 4.27 | 20.888 | 12 |
| 102 | Rh 61 | 0.0037 0.0102 −0.0168 | 4.08 | 20.651 | 12 |
| 103 | Cs 65 | 0.0192 −0.0057 0.0000 | 0.40 | 1.909 | 10 |
| 104 | Cs 65 | −0.0037 0.0102 0.0168 | 0.41 | 1.878 | 10 |
| 105 | Cs 65 | 0.0037 0.0102 −0.0168 | 0.48 | 2.626 | 11 |
| 106 | Cs 69 | 0.0192 −0.0057 0.0000 | 0.43 | 2.140 | 12 |
| 107 | Cs 69 | −0.0037 0.0102 0.0168 | 0.58 | 2.634 | 12 |
| 108 | Cs 69 | 0.0037 0.0102 −0.0168 | 0.37 | 1.884 | 12 |

## The run that the report quotes

```
DAV:   6    -0.965057755066E+03    0.84926E-04   -0.49937E-03  1168   0.205E-01    0.519E-01
DAV:   7    -0.965057838049E+03   -0.82983E-04   -0.42169E-04  1160   0.571E-02    0.292E-01
DAV:   8    -0.965057870766E+03   -0.32717E-04   -0.52617E-04  1088   0.645E-02    0.150E-01
DAV:   9    -0.965057869415E+03    0.13514E-05   -0.12591E-04  1056   0.242E-02    0.771E-02
DAV:  10    -0.965057869392E+03    0.23349E-07   -0.31444E-05   992   0.111E-02    0.234E-02
DAV:  11    -0.965057872769E+03   -0.33774E-05   -0.35052E-06   536   0.674E-03    0.263E-02
DAV:  12    -0.965057871949E+03    0.81961E-06   -0.27475E-06   520   0.630E-03
   1 F= -.96505787E+03 E0= -.96505787E+03  d E =-.988126E-21
```

```
  FREE ENERGIE OF THE ION-ELECTRON SYSTEM (eV)
  ---------------------------------------------------
  free  energy   TOTEN  =      -965.05787195 eV

  energy  without entropy=     -965.05787195  energy(sigma->0) =     -965.05787195
 POSITION                                       TOTAL-FORCE (eV/Angst)
 -----------------------------------------------------------------------------------
     -9.86461     -6.99155      2.17896         0.004501      0.001307     -0.000801
     -9.86461      0.01010      2.17896         0.005892     -0.000263     -0.000905
     -7.15454     -7.46557      0.29425         0.000426     -0.003271      0.000272
     -7.15454     -0.46393      0.29425        -0.000422     -0.003827      0.000592
     -1.82235     -3.51092     -2.17988        -0.005652      0.000171      0.000532
     -1.82235    -10.51257     -2.17988        -0.005509      0.000646      0.001056
     -4.26043     -1.52798     -3.20804         0.001564      0.002194      0.006595
     -4.26043     -8.52962     -3.20804         0.000378      0.003727      0.005421
     -9.95022     -1.81846     -0.75567        -0.002270      0.000709      0.009127
     -9.95022     -8.82011     -0.75567        -0.003187     -0.000588      0.005951
     -7.42652     -8.97450      3.20712        -0.001413     -0.003774     -0.007207
     -7.42652     -1.97285      3.20712        -0.000509     -0.002825     -0.006095
     -1.73673     -8.68401      0.75476         0.003049     -0.000366     -0.009286
     -1.73673     -1.68237      0.75476         0.003347     -0.000452     -0.009027
     -4.03853      0.27303     -0.45875         0.003980      0.004008      0.002600
     -4.03853     -6.72862     -0.45875         0.003781      0.004568      0.002900
     -7.83567     -3.32420     -9.33170         0.003860      0.001141      0.004893
    -10.34364     -3.32420      2.22003         0.002136      0.000320      0.005347
     -7.64842    -10.77550      0.45784        -0.005116     -0.002705     -0.002508
     -7.64842     -3.77385      0.45784        -0.004003     -0.004142     -0.003150
     -3.85128     -7.17827      9.33079        -0.002635     -0.001536     -0.004816
     -1.34332     -7.17827     -2.22094        -0.003396     -0.000841     -0.005203
     -4.53242     -3.03690     -0.29516        -0.000741      0.003327     -0.000592
     -4.53242    -10.03855     -0.29516         0.000212      0.004560      0.000315
     -9.08966     -3.67744     -3.55584         0.002524     -0.001891      0.003499
    -11.59762     -3.67744      7.99589        -0.090353      0.056632      0.034279
     -6.39444     -3.22780     -5.31802        -0.004676      0.002588      0.000048
     -8.90241     -3.22780      6.23370        -0.052492     -0.005588      0.008182
     -2.59730     -6.82503      3.55492        -0.002319      0.003367     -0.003030
     -0.08933     -6.82503     -7.99680        -0.002333      0.003226     -0.003243
     -3.00645     -5.47367     -8.98390        -0.000653     -0.002548      0.003707
     -5.51441     -5.47367      2.56783         0.000074     -0.002530      0.003890
    -11.20420     -5.18319      5.02019        -0.064859      0.005771     -0.030970
     -8.69624     -5.18319     -6.53154        -0.001578     -0.005323      0.012913
     -8.68051     -5.02880      8.98299        -0.061578      0.014053     -0.039032
     -6.17254     -5.02880     -2.56874         0.000236      0.002706     -0.003797
     -0.48275     -5.31928     -5.02110         0.001787      0.005508     -0.012968
     -2.99072     -5.31928      6.53062         0.002583      0.005094     -0.012597
     -3.27844     -3.96475     -6.07102        -0.001265     -0.002802      0.000103
     -5.78640     -3.96475      5.48070         0.000106     -0.001981     -0.000399
     -8.61063     -0.01010     -3.59690        -0.043946     -0.004660      0.007078
     -8.61063     -7.01175     -3.59690         0.004760     -0.001449      0.001406
     -8.40852     -6.53772      6.07011        -0.088912      0.063755      0.028979
     -5.90055     -6.53772     -5.48162         0.001092      0.004230     -0.000039
     -3.07633    -10.49237      3.59599        -0.005475      0.000038     -0.000213
     -3.07633     -3.49072      3.59599        -0.005531      0.000085     -0.000681
     -5.29251     -7.27467      5.31711         0.005515     -0.003605      0.000198
     -2.78455     -7.27467     -6.23462         0.003626     -0.003742      0.000582
     -3.42717     -5.68375     -3.68601         0.001478     -0.004463      0.001643
     -5.93513     -5.68375      7.86571        -0.009358     -0.003969     -0.001541
     -8.25979     -4.81872      3.68510         0.001995     -0.000542      0.006741
     -5.75182     -4.81872     -7.86663        -0.001249      0.004654     -0.001231
     -4.68115     -8.31955      2.08985        -0.000046      0.002465      0.001365
     -4.68115     -1.31790      2.08985         0.000431      0.002386      0.001202
     -7.00580     -2.18292     -2.09076         0.003686     -0.002037     -0.000943
     -7.00580     -9.18457     -2.09076         0.009528     -0.004138      0.001272
     -8.75010     -8.87568      1.26453         0.004179     -0.000852      0.001389
     -8.75010     -1.87403      1.26453         0.003138      0.002854      0.000093
     -2.93686     -1.62679     -1.26544        -0.002289     -0.002325     -0.000301
     -2.93686     -8.62844     -1.26544        -0.001738     -0.002702      0.000637
    -10.02324     -5.12187      7.04039         0.397205     -0.125889     -0.006130
     -7.49611     -5.12761     -4.51134         0.000917     -0.001368     -0.005775
     -1.68288     -5.37486     -7.04131         0.000938      0.002331      0.004312
     -4.19084     -5.37486      4.51042         0.000485      0.002002      0.003525
    -10.32230      1.58695     -0.83473        -0.000977     -0.001124      0.000482
    -10.32230     -5.41470     -0.83473        -0.000174      0.000711     -0.002336
     -1.36466    -12.08942      0.83382        -0.000481     -0.000558      0.002162
     -1.36466     -5.08778      0.83382        -0.000215     -0.000378      0.002256
     -9.06832     -1.58696     -6.61059         0.001133     -0.003288     -0.001921
    -11.57628     -1.58696      4.94113         0.000544      0.000798     -0.003579
     -2.61864     -8.91551      6.60968        -0.003746      0.000683      0.001099
     -0.11067     -8.91551     -4.94205         0.000012      0.001721      0.001673
 -----------------------------------------------------------------------------------
    total drift:                               -0.000706     -0.000081     -0.000156
```

## Frequencies at the wave vectors that the supercell holds, in THz

(0.500, 0.500, 0.000): 0.92 1.00 1.12 1.16 1.23 1.37 1.39 1.41 1.48 1.50 1.54 1.62 1.66 1.71 1.78 1.89 1.91 1.94 2.01 2.04 2.06 2.11 2.17 2.30 2.40 2.44 2.46 2.51 2.60 2.67 2.73 2.74 2.80 2.85 2.86 2.89 3.16 3.29 3.40 3.45 3.59 3.60 3.60 3.63 3.76 3.79 3.89 3.91 4.54 4.57 4.69 4.72 4.75 4.78 4.88 4.90 5.12 5.14 5.14 5.15 5.20 5.21 5.22 5.26 5.35 5.38 5.54 5.58 5.71 5.72 5.73 5.76 5.85 5.86 5.97 6.01 6.20 6.22 6.26 6.28 6.31 6.32 6.38 6.39 8.36 8.38 8.38 8.40 8.53 8.57 8.60 8.63 9.05 9.07 9.07 9.08 9.37 9.39 9.51 9.52 9.52 9.55 9.55 9.64 9.77 9.82 9.96 10.06

Further known sources of error: the phonons' missing dipole–dipole term.
